# A search under pressure: Ba5VSe4N2

DFT here is VASP in r²SCAN+rVV10.

P1 at 4 GPa, as DFT relaxed it:
P21/c; a 32.994, b 6.294, c 6.336, α 90.0, β 92.9, γ 90.0
Ba 4e 0.951 0.500 0.737
Ba 4e 0.655 0.987 0.657
Ba 4e 0.755 0.497 0.685
Ba 4e 0.147 0.499 0.789
Ba 4e 0.436 0.942 0.890
V 4e 0.523 0.912 0.635
Se 4e 0.754 0.504 0.185
Se 4e 0.951 0.500 0.237
Se 4e 0.658 0.012 0.160
Se 4e 0.853 0.001 0.211
N 4e 0.491 0.315 0.158
N 4e 0.429 0.000 0.352
Ba has 5 or 6 Se/N at 2.75–3.27 Å; V has 4 N at 1.70–2.03 Å; V–V contacts of 2.47 Å.

VASP's OSZICAR for P1 at 4 GPa, and the stress from its OUTCAR, to which the script adds a correction for the finite basis (the Pulay stress):
       N       E                     dE             d eps       ncg     rms          rms(c)
DAV:   1    -0.100940399273E+04   -0.10094E+04   -0.13355E+01  7545   0.243E+01    0.136E+01
DAV:   2    -0.118696578545E+04   -0.17756E+03   -0.10602E+02  7560   0.629E+01    0.916E+01
DAV:   3    -0.100131963994E+04    0.18565E+03   -0.25899E+02  8550   0.827E+01    0.651E+00
DAV:   4    -0.100199966545E+04   -0.68003E+00   -0.24193E+01  7515   0.161E+01    0.473E+00
DAV:   5    -0.100230771946E+04   -0.30805E+00   -0.54406E+00  8655   0.642E+00    0.326E+00
DAV:   6    -0.100208942086E+04    0.21830E+00   -0.96155E-01  8430   0.256E+00    0.268E+00
DAV:   7    -0.100171741952E+04    0.37200E+00   -0.88259E-01  8385   0.246E+00    0.159E+00
DAV:   8    -0.100167074186E+04    0.46678E-01   -0.26880E-01  8085   0.130E+00    0.111E+00
DAV:   9    -0.100164373340E+04    0.27008E-01   -0.35347E-02  9060   0.821E-01    0.986E-01
DAV:  10    -0.100160886027E+04    0.34873E-01   -0.14762E-02  8415   0.627E-01    0.711E-01
DAV:  11    -0.100156035981E+04    0.48500E-01   -0.42780E-02  7935   0.106E+00    0.471E-01
DAV:  12    -0.100154843564E+04    0.11924E-01   -0.47374E-02  8145   0.631E-01    0.393E-01
DAV:  13    -0.100154658691E+04    0.18487E-02   -0.87444E-03  8085   0.282E-01    0.364E-01
DAV:  14    -0.100154423176E+04    0.23551E-02   -0.57794E-04  7920   0.130E-01    0.351E-01
DAV:  15    -0.100153320422E+04    0.11028E-01   -0.39887E-03  7635   0.373E-01    0.199E-01
DAV:  16    -0.100153165167E+04    0.15526E-02   -0.18918E-03  7560   0.151E-01    0.183E-01
DAV:  17    -0.100152996162E+04    0.16900E-02   -0.10224E-03  8220   0.158E-01    0.168E-01
DAV:  18    -0.100152478510E+04    0.51765E-02   -0.20516E-03  8040   0.527E-01    0.178E-01
DAV:  19    -0.100152515906E+04   -0.37396E-03   -0.38639E-03  7380   0.152E-01    0.128E-01
DAV:  20    -0.100152512843E+04    0.30634E-04   -0.38371E-04  8265   0.746E-02    0.122E-01
DAV:  21    -0.100152507537E+04    0.53063E-04   -0.35033E-05  4980   0.302E-02    0.121E-01
DAV:  22    -0.100152503715E+04    0.38216E-04   -0.57110E-06  3915   0.202E-02    0.120E-01
DAV:  23    -0.100152376132E+04    0.12758E-02   -0.29239E-04  7035   0.219E-01    0.818E-02
DAV:  24    -0.100152340372E+04    0.35760E-03   -0.68546E-04  7455   0.100E-01    0.712E-02
DAV:  25    -0.100152344899E+04   -0.45262E-04   -0.32540E-04  6465   0.450E-02    0.639E-02
DAV:  26    -0.100152345097E+04   -0.19825E-05   -0.10159E-05  3900   0.285E-02
   1 F= -.10015235E+04 E0= -.10015234E+04  d E =-.335769E-05
  in kB      37.63837    37.75499    37.70376     0.00000     0.00000     0.03401
  external pressure =       37.70 kB  Pullay stress =        0.00 kB

P2 at 4 GPa, as DFT relaxed it:
P-1; a 6.333, b 6.435, c 32.865, α 88.6, β 86.7, γ 87.9
Ba 2i 0.736 0.494 0.049
Ba 2i 0.646 0.953 0.347
Ba 2i 0.849 0.533 0.655
Ba 2i 0.678 0.470 0.244
Ba 2i 0.823 0.028 0.754
Ba 2i 0.764 0.006 0.951
Ba 2i 0.793 0.517 0.853
Ba 2i 0.707 0.982 0.148
Ba 2i 0.890 0.996 0.561
Ba 2i 0.645 0.397 0.436
V 2i 0.603 0.842 0.475
V 2i 0.133 0.531 0.471
Se 2i 0.178 0.472 0.245
Se 2i 0.236 0.494 0.049
Se 2i 0.148 0.965 0.344
Se 2i 0.207 0.983 0.147
Se 2i 0.264 0.006 0.951
Se 2i 0.323 0.031 0.753
Se 2i 0.293 0.518 0.853
Se 2i 0.349 0.544 0.659
N 2i 0.106 0.414 0.426
N 2i 0.865 0.691 0.486
N 2i 0.368 0.010 0.568
N 2i 0.368 0.693 0.475
Ba has 5 or 6 Se/N at 2.63–3.27 Å; V has 3 or 4 N at 1.68–1.99 Å; V–V contacts of 2.49–2.87 Å.

VASP's OSZICAR for P2 at 4 GPa, and the stress from its OUTCAR, to which the script adds a correction for the finite basis (the Pulay stress):
       N       E                     dE             d eps       ncg     rms          rms(c)
DAV:   1    -0.100236883843E+04   -0.10024E+04   -0.14670E+01 10425   0.190E+01    0.520E+00
DAV:   2    -0.100252717681E+04   -0.15834E+00   -0.51979E+00 11925   0.182E+01    0.590E+00
DAV:   3    -0.100199104621E+04    0.53613E+00   -0.12340E+00 12255   0.109E+01    0.204E+00
DAV:   4    -0.100197434937E+04    0.16697E-01   -0.40283E-01 12360   0.322E+00    0.158E+00
DAV:   5    -0.100194759202E+04    0.26757E-01   -0.22642E-01 12090   0.292E+00    0.752E-01
DAV:   6    -0.100193960157E+04    0.79904E-02   -0.46867E-02 12495   0.128E+00    0.260E-01
DAV:   7    -0.100193599673E+04    0.36048E-02   -0.61404E-03 12825   0.384E-01    0.148E-01
DAV:   8    -0.100193038694E+04    0.56098E-02   -0.21003E-03 12570   0.392E-01    0.102E-01
DAV:   9    -0.100192546961E+04    0.49173E-02   -0.32557E-03 11385   0.369E-01    0.103E-01
DAV:  10    -0.100191910747E+04    0.63621E-02   -0.28750E-03 11505   0.574E-01    0.717E-02
DAV:  11    -0.100191472533E+04    0.43821E-02   -0.77484E-03 10680   0.738E-01    0.635E-02
DAV:  12    -0.100191530260E+04   -0.57727E-03   -0.16743E-02 10770   0.458E-01    0.104E-01
DAV:  13    -0.100191613807E+04   -0.83547E-03   -0.87058E-03  9465   0.201E-01    0.102E-01
DAV:  14    -0.100191612894E+04    0.91312E-05   -0.67296E-04 12075   0.136E-01    0.998E-02
DAV:  15    -0.100191611883E+04    0.10112E-04   -0.69487E-05  8730   0.312E-02
   1 F= -.10019161E+04 E0= -.10019148E+04  d E =-.265979E-02
  in kB      38.56731    38.58619    38.60867    -0.01872    -0.01213     0.00059
  external pressure =       38.59 kB  Pullay stress =        0.00 kB

S1 at 4 GPa, as DFT relaxed it:
P21; a 6.472, b 6.270, c 16.236, α 90.0, β 92.1, γ 90.0
Ba 2a 0.209 0.479 0.306
Ba 2a 0.258 0.979 0.488
Ba 2a 0.834 0.477 0.909
Ba 2a 0.268 0.480 0.710
Ba 2a 0.340 0.984 0.871
V 2a 0.645 0.979 0.026
Se 2a 0.763 0.479 0.713
Se 2a 0.870 0.977 0.901
Se 2a 0.239 0.479 0.504
Se 2a 0.289 0.979 0.681
N 2a 0.754 0.971 0.124
N 2a 0.498 0.730 0.999
Ba has 6 or 7 Se/N at 2.71–3.58 Å; V has 4 Se/N at 1.72–2.55 Å.

VASP's OSZICAR for S1 at 4 GPa, and the stress from its OUTCAR, to which the script adds a correction for the finite basis (the Pulay stress):
       N       E                     dE             d eps       ncg     rms          rms(c)
DAV:   1     0.283452144795E+04    0.28345E+04   -0.78565E+04  9480   0.167E+03
DAV:   2     0.146908801001E+03   -0.26876E+04   -0.26113E+04 16728   0.845E+02
DAV:   3    -0.481419196014E+03   -0.62833E+03   -0.58597E+03 17900   0.424E+02
DAV:   4    -0.575683261973E+03   -0.94264E+02   -0.91637E+02 18144   0.184E+02
DAV:   5    -0.583211866297E+03   -0.75286E+01   -0.74014E+01 18072   0.661E+01
DAV:   6    -0.584016949075E+03   -0.80508E+00   -0.79000E+00 18024   0.164E+01    0.386E+01
DAV:   7    -0.502392471112E+03    0.81624E+02   -0.68377E+01 16608   0.519E+01    0.185E+01
DAV:   8    -0.500770261768E+03    0.16222E+01   -0.21626E+01 17056   0.207E+01    0.156E+01
DAV:   9    -0.500184256413E+03    0.58601E+00   -0.43110E+00 17184   0.178E+01    0.112E+01
DAV:  10    -0.500011485943E+03    0.17277E+00   -0.52551E+00 16120   0.846E+00    0.478E+00
DAV:  11    -0.500023639848E+03   -0.12154E-01   -0.10465E+00 16744   0.628E+00    0.270E+00
DAV:  12    -0.500024649534E+03   -0.10097E-02   -0.41738E-01 17152   0.296E+00    0.113E+00
DAV:  13    -0.500023638532E+03    0.10110E-02   -0.10994E-01 16504   0.173E+00    0.785E-01
DAV:  14    -0.500015179011E+03    0.84595E-02   -0.49821E-02 15080   0.895E-01    0.501E-01
DAV:  15    -0.500014899687E+03    0.27932E-03   -0.15934E-02 16368   0.828E-01    0.210E-01
DAV:  16    -0.500014484454E+03    0.41523E-03   -0.73040E-03 16936   0.421E-01    0.147E-01
DAV:  17    -0.500014052151E+03    0.43230E-03   -0.19341E-03 15160   0.298E-01    0.163E-01
DAV:  18    -0.500013721519E+03    0.33063E-03   -0.12337E-03 16176   0.199E-01    0.679E-02
DAV:  19    -0.500013579828E+03    0.14169E-03   -0.71278E-04 15952   0.133E-01    0.474E-02
DAV:  20    -0.500013575575E+03    0.42526E-05   -0.40051E-04 15376   0.741E-02    0.311E-02
DAV:  21    -0.500013567681E+03    0.78938E-05   -0.36047E-05 11152   0.412E-02    0.237E-02
DAV:  22    -0.500013555694E+03    0.11987E-04   -0.54875E-05 12144   0.480E-02    0.133E-02
DAV:  23    -0.500013558261E+03   -0.25667E-05   -0.14912E-05  8584   0.373E-02
   1 F= -.50001356E+03 E0= -.50001356E+03  d E =-.292716E-10  mag=     2.0000
  in kB      38.30322    38.04147    38.17314    -0.00000     0.00000     0.01047
  external pressure =       38.17 kB  Pullay stress =        0.00 kB

BaSe at 4 GPa, as DFT relaxed it:
Fm-3m; a 6.435, b 6.435, c 6.435, α 90.0, β 90.0, γ 90.0
Ba 4a 0.000 0.000 0.000
Se 4b 0.500 0.000 0.000
Ba has 6 Se at 3.22 Å.

VASP's OSZICAR for BaSe at 4 GPa, and the stress from its OUTCAR, to which the script adds a correction for the finite basis (the Pulay stress):
       N       E                     dE             d eps       ncg     rms          rms(c)
DAV:   1    -0.462547142233E+02   -0.46255E+02   -0.73886E-01  1440   0.303E+00    0.823E-01
DAV:   2    -0.462388461521E+02    0.15868E-01   -0.37107E-02  1504   0.670E-01    0.417E-01
DAV:   3    -0.462370134800E+02    0.18327E-02   -0.14643E-02  1648   0.366E-01    0.124E-01
DAV:   4    -0.462372092446E+02   -0.19576E-03   -0.14547E-03  1248   0.138E-01    0.432E-02
DAV:   5    -0.462372332367E+02   -0.23992E-04   -0.16428E-04  1600   0.449E-02    0.147E-02
DAV:   6    -0.462372334222E+02   -0.18542E-06   -0.24623E-05  1520   0.196E-02    0.345E-03
DAV:   7    -0.462372341751E+02   -0.75294E-06   -0.31819E-06  1584   0.706E-03    0.270E-03
DAV:   8    -0.462372337703E+02    0.40475E-06   -0.80270E-08   768   0.128E-03
   1 F= -.46237234E+02 E0= -.46237234E+02  d E =-.801102E-22
  in kB      39.53430    39.53430    39.53430    -0.00000     0.00000     0.00000
  external pressure =       39.53 kB  Pullay stress =        0.00 kB

VN at 4 GPa, as DFT relaxed it:
P-6m2; a 2.712, b 2.712, c 2.623, α 90.0, β 90.0, γ 120.0
V 1f 0.667 0.333 0.500
N 1a 0.000 0.000 0.000
V has 6 N at 2.04 Å; V–V contacts of 2.62–2.71 Å.

VASP's OSZICAR for VN at 4 GPa, and the stress from its OUTCAR, to which the script adds a correction for the finite basis (the Pulay stress):
       N       E                     dE             d eps       ncg     rms          rms(c)
DAV:   1    -0.277353366084E+02   -0.27735E+02   -0.49350E-01 11888   0.159E+01    0.191E+00
DAV:   2    -0.276929453490E+02    0.42391E-01   -0.19750E-01 14040   0.141E+01    0.126E+00
DAV:   3    -0.276666712996E+02    0.26274E-01   -0.32931E-02 14648   0.534E+00    0.202E-01
DAV:   4    -0.276671613851E+02   -0.49009E-03   -0.12199E-03 12872   0.362E-01    0.571E-02
DAV:   5    -0.276671784685E+02   -0.17083E-04   -0.37044E-05 13864   0.926E-02    0.283E-02
DAV:   6    -0.276671836163E+02   -0.51478E-05   -0.95314E-06 13328   0.425E-02    0.625E-03
DAV:   7    -0.276671835812E+02    0.35071E-07   -0.27046E-07  7864   0.126E-02
   1 F= -.27667184E+02 E0= -.27666689E+02  d E =-.989797E-03
  in kB      16.97783    16.97783    19.60614     0.00000    -0.00000     0.00000
  external pressure =       17.85 kB  Pullay stress =        0.00 kB

Ba2VN3 at 4 GPa, as DFT relaxed it:
C2/c; a 5.774, b 11.316, c 12.812, α 90.0, β 90.3, γ 90.0
Ba 8f 0.753 0.195 0.147
Ba 8f 0.250 0.112 0.923
V 8f 0.748 0.001 0.333
N 8f 0.746 0.415 0.054
N 8f 0.738 0.153 0.364
N 4e 0.500 0.042 0.750
N 4e 0.500 0.469 0.250
Ba has 6 or 7 N at 2.75–3.21 Å; V has 4 N at 1.75–1.84 Å.

VASP's OSZICAR for Ba2VN3 at 4 GPa, and the stress from its OUTCAR, to which the script adds a correction for the finite basis (the Pulay stress):
       N       E                     dE             d eps       ncg     rms          rms(c)
DAV:   1    -0.422483060771E+03   -0.42248E+03   -0.72245E+00  9584   0.218E+01    0.372E+00
DAV:   2    -0.422494363024E+03   -0.11302E-01   -0.17866E+00 10368   0.214E+01    0.365E+00
DAV:   3    -0.422273267438E+03    0.22110E+00   -0.45244E-01  9832   0.130E+01    0.125E+00
DAV:   4    -0.422275540585E+03   -0.22731E-02   -0.10379E-01 10648   0.201E+00    0.754E-01
DAV:   5    -0.422274423764E+03    0.11168E-02   -0.33040E-02 10376   0.162E+00    0.261E-01
DAV:   6    -0.422274119936E+03    0.30383E-03   -0.50605E-03 10480   0.658E-01    0.984E-02
DAV:   7    -0.422274205786E+03   -0.85850E-04   -0.90360E-04 11000   0.270E-01    0.504E-02
DAV:   8    -0.422274240236E+03   -0.34450E-04   -0.19977E-04  8920   0.159E-01    0.240E-02
DAV:   9    -0.422274241640E+03   -0.14035E-05   -0.25604E-05  6104   0.710E-02
   1 F= -.42227424E+03 E0= -.42227424E+03  d E =-.558832E-31
  in kB      35.81625    35.37651    34.68880     0.00000     0.00000     0.01458
  external pressure =       35.29 kB  Pullay stress =        0.00 kB
